# A search under pressure: CuBPbBr7

DFT here is VASP in r²SCAN+rVV10.

S102 at 9 GPa, as DFT relaxed it:
P-1; a 6.330, b 7.931, c 9.274, α 73.8, β 88.2, γ 76.1
Cu 2i 0.729 0.102 0.972
B 2i 0.636 0.721 0.547
Pb 2i 0.137 0.446 0.770
Br 2i 0.759 0.457 0.573
Br 2i 0.389 0.751 0.681
Br 2i 0.867 0.828 0.596
Br 2i 0.015 0.070 0.800
Br 2i 0.230 0.603 0.033
Br 2i 0.470 0.162 0.666
Br 2i 0.646 0.826 0.953
Cu has 5 Br at 2.39–2.55 Å; B has 4 Br at 1.98–2.00 Å; Pb has 9 Br at 2.94–3.20 Å.

VASP's OSZICAR for S102 at 9 GPa, and the stress from its OUTCAR, to which the script adds a correction for the finite basis (the Pulay stress):
       N       E                     dE             d eps       ncg     rms          rms(c)
DAV:   1     0.185807068419E+04    0.18581E+04   -0.74490E+04  9448   0.188E+03
DAV:   2     0.774369873046E+02   -0.17806E+04   -0.16538E+04 10024   0.556E+02
DAV:   3    -0.338515486269E+03   -0.41595E+03   -0.39271E+03 12704   0.289E+02
DAV:   4    -0.377422381253E+03   -0.38907E+02   -0.38304E+02 13320   0.106E+02
DAV:   5    -0.379021692578E+03   -0.15993E+01   -0.15883E+01 13688   0.220E+01
DAV:   6    -0.379091105183E+03   -0.69413E-01   -0.69239E-01 12552   0.453E+00    0.169E+01
DAV:   7    -0.340248258934E+03    0.38843E+02   -0.35541E+01 11792   0.615E+01    0.213E+01
DAV:   8    -0.340414134327E+03   -0.16588E+00   -0.51310E+00 12920   0.175E+01    0.141E+01
DAV:   9    -0.340054979179E+03    0.35916E+00   -0.10232E+00 12064   0.170E+01    0.603E+00
DAV:  10    -0.340028090829E+03    0.26888E-01   -0.11095E+00 13616   0.574E+00    0.338E+00
DAV:  11    -0.339995283311E+03    0.32808E-01   -0.25525E-01 14472   0.657E+00    0.139E+00
DAV:  12    -0.340007890539E+03   -0.12607E-01   -0.10180E-01 12336   0.202E+00    0.834E-01
DAV:  13    -0.340008551391E+03   -0.66085E-03   -0.23323E-02 11880   0.233E+00    0.360E-01
DAV:  14    -0.340010628262E+03   -0.20769E-02   -0.11998E-02 13576   0.781E-01    0.190E-01
DAV:  15    -0.340010761740E+03   -0.13348E-03   -0.12889E-03 13440   0.360E-01    0.941E-02
DAV:  16    -0.340010770713E+03   -0.89737E-05   -0.66133E-04 13944   0.186E-01    0.506E-02
DAV:  17    -0.340010798391E+03   -0.27678E-04   -0.17508E-04 12840   0.113E-01    0.189E-02
DAV:  18    -0.340010806150E+03   -0.77586E-05   -0.36562E-05  9536   0.504E-02    0.112E-02
DAV:  19    -0.340010809736E+03   -0.35863E-05   -0.98848E-06  5144   0.282E-02
   1 F= -.34001081E+03 E0= -.34001080E+03  d E =-.123771E-04  mag=     1.9998
  in kB      88.76249    88.85202    88.64454     0.13235    -0.08443    -0.02809
  external pressure =       88.75 kB  Pullay stress =        0.00 kB

P1 at 9 GPa, as DFT relaxed it:
P-1; a 5.459, b 6.049, c 14.611, α 86.9, β 80.6, γ 66.2
Cu 2i 0.163 0.690 0.463
B 2i 0.428 0.999 0.862
Pb 2i 0.854 0.431 0.242
Br 2i 0.645 0.966 0.269
Br 2i 0.227 0.970 0.134
Br 2i 0.982 0.901 0.604
Br 2i 0.866 0.724 0.065
Br 2i 0.662 0.693 0.463
Br 2i 0.284 0.542 0.310
Br 2i 0.445 0.680 0.910
Cu has 6 Br at 2.34–2.73 Å; B has 4 Br at 1.98–2.00 Å; Pb has 9 Br at 2.91–3.48 Å.

VASP's OSZICAR for P1 at 9 GPa, and the stress from its OUTCAR, to which the script adds a correction for the finite basis (the Pulay stress):
       N       E                     dE             d eps       ncg     rms          rms(c)
DAV:   1     0.184847722264E+04    0.18485E+04   -0.74715E+04 11072   0.188E+03
DAV:   2     0.738252408650E+02   -0.17747E+04   -0.16489E+04 11816   0.557E+02
DAV:   3    -0.339257376625E+03   -0.41308E+03   -0.39053E+03 14784   0.288E+02
DAV:   4    -0.377463829722E+03   -0.38206E+02   -0.37634E+02 15296   0.105E+02
DAV:   5    -0.379042113431E+03   -0.15783E+01   -0.15681E+01 15880   0.220E+01
DAV:   6    -0.379112814691E+03   -0.70701E-01   -0.70520E-01 14576   0.463E+00    0.166E+01
DAV:   7    -0.340343186467E+03    0.38770E+02   -0.35172E+01 13664   0.608E+01    0.215E+01
DAV:   8    -0.340568469338E+03   -0.22528E+00   -0.49792E+00 14688   0.160E+01    0.156E+01
DAV:   9    -0.340181027625E+03    0.38744E+00   -0.11251E+00 14072   0.176E+01    0.708E+00
DAV:  10    -0.340082619242E+03    0.98408E-01   -0.13220E+00 16352   0.672E+00    0.348E+00
DAV:  11    -0.340038304070E+03    0.44315E-01   -0.34007E-01 16480   0.793E+00    0.149E+00
DAV:  12    -0.340060285902E+03   -0.21982E-01   -0.11125E-01 14832   0.297E+00    0.692E-01
DAV:  13    -0.340060916313E+03   -0.63041E-03   -0.20187E-02 16192   0.128E+00    0.353E-01
DAV:  14    -0.340063067662E+03   -0.21513E-02   -0.46007E-03 12936   0.614E-01    0.184E-01
DAV:  15    -0.340063241118E+03   -0.17346E-03   -0.27565E-03 16976   0.360E-01    0.878E-02
DAV:  16    -0.340063328279E+03   -0.87161E-04   -0.46407E-04 13600   0.130E-01    0.497E-02
DAV:  17    -0.340063345830E+03   -0.17551E-04   -0.83152E-05 12408   0.790E-02    0.316E-02
DAV:  18    -0.340063357304E+03   -0.11475E-04   -0.59229E-05 11896   0.516E-02    0.197E-02
DAV:  19    -0.340063358259E+03   -0.95499E-06   -0.12396E-05  8288   0.321E-02
   1 F= -.34006336E+03 E0= -.34006336E+03  d E =-.175813E-06  mag=     2.0000
  in kB      88.88975    89.54023    89.37131     0.08408    -0.13108     0.03471
  external pressure =       89.27 kB  Pullay stress =        0.00 kB

P2 at 9 GPa, as DFT relaxed it:
C2; a 11.104, b 5.408, c 15.499, α 90.0, β 110.6, γ 90.0
Cu 4c 0.364 0.457 0.037
B 4c 0.818 0.540 0.638
Pb 4c 0.654 0.979 0.741
Br 4c 0.402 0.931 0.768
Br 4c 0.897 0.943 0.896
Br 4c 0.669 0.405 0.367
Br 4c 0.366 0.954 0.037
Br 4c 0.579 0.911 0.435
Br 4c 0.365 0.468 0.189
Br 4c 0.363 0.424 0.409
Cu has 6 Br at 2.34–2.72 Å; B has 4 Br at 1.98–2.00 Å; Pb has 7 Br at 2.90–3.30 Å.

VASP's OSZICAR for P2 at 9 GPa, and the stress from its OUTCAR, to which the script adds a correction for the finite basis (the Pulay stress):
       N       E                     dE             d eps       ncg     rms          rms(c)
DAV:   1     0.186793816614E+04    0.18679E+04   -0.74304E+04 10872   0.188E+03
DAV:   2     0.844025860267E+02   -0.17835E+04   -0.16584E+04 11568   0.557E+02
DAV:   3    -0.337166164232E+03   -0.42157E+03   -0.39771E+03 14752   0.290E+02
DAV:   4    -0.377414689488E+03   -0.40249E+02   -0.39619E+02 15536   0.107E+02
DAV:   5    -0.378992264942E+03   -0.15776E+01   -0.15673E+01 15680   0.223E+01
DAV:   6    -0.379066695403E+03   -0.74430E-01   -0.74254E-01 14896   0.474E+00    0.165E+01
DAV:   7    -0.340277488579E+03    0.38789E+02   -0.35434E+01 13624   0.608E+01    0.216E+01
DAV:   8    -0.340504570194E+03   -0.22708E+00   -0.50402E+00 14752   0.163E+01    0.157E+01
DAV:   9    -0.340115897648E+03    0.38867E+00   -0.11839E+00 13936   0.180E+01    0.708E+00
DAV:  10    -0.340013640011E+03    0.10226E+00   -0.13347E+00 16360   0.682E+00    0.356E+00
DAV:  11    -0.339961658536E+03    0.51981E-01   -0.35367E-01 16504   0.804E+00    0.155E+00
DAV:  12    -0.339987700155E+03   -0.26042E-01   -0.12008E-01 14720   0.302E+00    0.767E-01
DAV:  13    -0.339988795254E+03   -0.10951E-02   -0.22403E-02 15880   0.138E+00    0.390E-01
DAV:  14    -0.339991070352E+03   -0.22751E-02   -0.53327E-03 12976   0.620E-01    0.205E-01
DAV:  15    -0.339991190778E+03   -0.12043E-03   -0.26258E-03 16176   0.393E-01    0.117E-01
DAV:  16    -0.339991355546E+03   -0.16477E-03   -0.69420E-04 14480   0.143E-01    0.529E-02
DAV:  17    -0.339991378887E+03   -0.23341E-04   -0.10728E-04 12992   0.831E-02    0.347E-02
DAV:  18    -0.339991394065E+03   -0.15178E-04   -0.61921E-05 12176   0.527E-02    0.198E-02
DAV:  19    -0.339991396021E+03   -0.19556E-05   -0.15638E-05  8776   0.308E-02
   1 F= -.33999140E+03 E0= -.33999139E+03  d E =-.583727E-05  mag=     2.0000
  in kB      88.99249    89.10481    89.16534     0.00000    -0.00000    -0.03033
  external pressure =       89.09 kB  Pullay stress =        0.00 kB

S3 at 9 GPa, as DFT relaxed it:
P-1; a 5.909, b 8.651, c 9.545, α 90.6, β 102.8, γ 109.5
Cu 2i 0.530 0.980 0.336
B 2i 0.325 0.476 0.255
Pb 2i 0.642 0.265 0.073
Br 2i 0.471 0.327 0.369
Br 2i 0.954 0.499 0.678
Br 2i 0.193 0.381 0.042
Br 2i 0.595 0.692 0.263
Br 2i 0.882 0.079 0.242
Br 2i 0.746 0.036 0.890
Br 2i 0.198 0.887 0.446
Cu has 5 Br at 2.34–2.75 Å; B has 4 Br at 1.97–2.07 Å; Pb has 9 Br at 2.79–3.29 Å.

VASP's OSZICAR for S3 at 9 GPa, and the stress from its OUTCAR, to which the script adds a correction for the finite basis (the Pulay stress):
       N       E                     dE             d eps       ncg     rms          rms(c)
DAV:   1     0.184114249157E+04    0.18411E+04   -0.74343E+04  9584   0.186E+03
DAV:   2     0.789984375833E+02   -0.17621E+04   -0.16363E+04  9952   0.552E+02
DAV:   3    -0.338464248496E+03   -0.41746E+03   -0.39533E+03 12840   0.289E+02
DAV:   4    -0.377107085982E+03   -0.38643E+02   -0.38054E+02 13328   0.105E+02
DAV:   5    -0.378641487350E+03   -0.15344E+01   -0.15237E+01 13672   0.219E+01
DAV:   6    -0.378710047278E+03   -0.68560E-01   -0.68380E-01 12672   0.459E+00    0.170E+01
DAV:   7    -0.340047719783E+03    0.38662E+02   -0.34570E+01 11776   0.622E+01    0.208E+01
DAV:   8    -0.340239374790E+03   -0.19166E+00   -0.48364E+00 12960   0.161E+01    0.146E+01
DAV:   9    -0.339893440243E+03    0.34593E+00   -0.10296E+00 11920   0.174E+01    0.579E+00
DAV:  10    -0.339862472207E+03    0.30968E-01   -0.12444E+00 13456   0.589E+00    0.276E+00
DAV:  11    -0.339856373537E+03    0.60987E-02   -0.25220E-01 13744   0.650E+00    0.104E+00
DAV:  12    -0.339862232918E+03   -0.58594E-02   -0.74866E-02 11872   0.206E+00    0.489E-01
DAV:  13    -0.339861478674E+03    0.75424E-03   -0.21384E-02 14472   0.134E+00    0.305E-01
DAV:  14    -0.339863274724E+03   -0.17961E-02   -0.45650E-03 11536   0.696E-01    0.167E-01
DAV:  15    -0.339863502626E+03   -0.22790E-03   -0.20415E-03 14368   0.357E-01    0.637E-02
DAV:  16    -0.339863613291E+03   -0.11067E-03   -0.37226E-04 11032   0.911E-02    0.391E-02
DAV:  17    -0.339863613892E+03   -0.60035E-06   -0.53801E-05 11264   0.642E-02
   1 F= -.33986361E+03 E0= -.33986361E+03  d E =-.212226E-14  mag=     2.0000
  in kB      89.85283    89.73527    89.52412     0.03657     0.05210     0.08943
  external pressure =       89.70 kB  Pullay stress =        0.00 kB

CuBr2 at 9 GPa, as DFT relaxed it:
C2/m; a 6.358, b 3.418, c 5.540, α 90.0, β 95.4, γ 90.0
Cu 2c 0.000 0.000 0.500
Br 4i 0.844 0.500 0.239
Cu has 6 Br at 2.39–2.73 Å.

VASP's OSZICAR for CuBr2 at 9 GPa, and the stress from its OUTCAR, to which the script adds a correction for the finite basis (the Pulay stress):
       N       E                     dE             d eps       ncg     rms          rms(c)
DAV:   1     0.169029278990E+03    0.16903E+03   -0.12664E+04 21224   0.104E+03
DAV:   2    -0.304628609651E+02   -0.19949E+03   -0.17954E+03 24190   0.247E+02
DAV:   3    -0.443049563148E+02   -0.13842E+02   -0.13623E+02 27620   0.768E+01
DAV:   4    -0.446307477504E+02   -0.32579E+00   -0.32539E+00 26172   0.121E+01
DAV:   5    -0.446384288668E+02   -0.76811E-02   -0.76790E-02 28142   0.176E+00
DAV:   6    -0.446388114563E+02   -0.38259E-03   -0.38257E-03 30402   0.361E-01    0.107E+01
DAV:   7    -0.376173751629E+02    0.70214E+01   -0.10923E+01 26212   0.503E+01    0.126E+01
DAV:   8    -0.376339029505E+02   -0.16528E-01   -0.61294E-01 28296   0.104E+01    0.882E+00
DAV:   9    -0.376076029949E+02    0.26300E-01   -0.32482E-01 26304   0.113E+01    0.279E+00
DAV:  10    -0.375896673048E+02    0.17936E-01   -0.44033E-02 32760   0.456E+00    0.109E+00
DAV:  11    -0.375957585588E+02   -0.60913E-02   -0.19450E-02 32926   0.205E+00    0.436E-01
DAV:  12    -0.375954384464E+02    0.32011E-03   -0.63913E-03 30182   0.234E+00    0.258E-01
DAV:  13    -0.375955506706E+02   -0.11222E-03   -0.13762E-03 31372   0.686E-01    0.911E-02
DAV:  14    -0.375955976921E+02   -0.47021E-04   -0.16403E-04 29642   0.113E-01    0.390E-02
DAV:  15    -0.375956215124E+02   -0.23820E-04   -0.22850E-05 32164   0.719E-02    0.127E-02
DAV:  16    -0.375956219569E+02   -0.44454E-06   -0.62659E-06 24948   0.260E-02
   1 F= -.37595622E+02 E0= -.37592631E+02  d E =-.598231E-02  mag=     0.9073
  in kB      87.57460    90.60803    88.04439     0.00000     0.00000     1.06048
  external pressure =       88.74 kB  Pullay stress =        0.00 kB

PbBr2 at 9 GPa, as DFT relaxed it:
Pnma; a 7.336, b 4.553, c 9.049, α 90.0, β 90.0, γ 90.0
Pb 4c 0.238 0.750 0.387
Br 4c 0.030 0.750 0.677
Br 4c 0.853 0.250 0.932
Pb has 9 Br at 2.93–3.42 Å.

VASP's OSZICAR for PbBr2 at 9 GPa, and the stress from its OUTCAR, to which the script adds a correction for the finite basis (the Pulay stress):
       N       E                     dE             d eps       ncg     rms          rms(c)
DAV:   1    -0.338166140832E+03   -0.33817E+03   -0.22339E+00  2472   0.118E+01    0.110E+00
DAV:   2    -0.338134030419E+03    0.32110E-01   -0.16233E-01  3104   0.357E+00    0.588E-01
DAV:   3    -0.338123849528E+03    0.10181E-01   -0.87248E-02  2800   0.166E+00    0.208E-01
DAV:   4    -0.338123097496E+03    0.75203E-03   -0.93688E-03  2824   0.537E-01    0.128E-01
DAV:   5    -0.338123302905E+03   -0.20541E-03   -0.11558E-03  2784   0.295E-01    0.268E-02
DAV:   6    -0.338123310037E+03   -0.71328E-05   -0.98925E-05  2968   0.754E-02    0.858E-03
DAV:   7    -0.338123307713E+03    0.23248E-05   -0.61015E-06  1704   0.395E-02
   1 F= -.33812331E+03 E0= -.33812331E+03  d E =-.173453E-22
  in kB      89.50484    89.29612    89.40977     0.00000     0.00000     0.00000
  external pressure =       89.40 kB  Pullay stress =        0.00 kB

BBr3 at 9 GPa, as DFT relaxed it:
P212121; a 4.736, b 6.789, c 10.072, α 90.0, β 90.0, γ 90.0
B 4a 0.240 0.376 0.413
Br 4a 0.469 0.611 0.424
Br 4a 0.521 0.152 0.746
Br 4a 0.992 0.376 0.583
B has 4 Br at 1.92–2.09 Å.

VASP's OSZICAR for BBr3 at 9 GPa, and the stress from its OUTCAR, to which the script adds a correction for the finite basis (the Pulay stress):
       N       E                     dE             d eps       ncg     rms          rms(c)
DAV:   1    -0.191778140756E+03   -0.19178E+03   -0.24871E+00  3024   0.868E+00    0.110E+00
DAV:   2    -0.191722053558E+03    0.56087E-01   -0.12363E-01  3048   0.184E+00    0.483E-01
DAV:   3    -0.191722997832E+03   -0.94427E-03   -0.47228E-02  3112   0.786E-01    0.200E-01
DAV:   4    -0.191723835903E+03   -0.83807E-03   -0.76894E-03  3040   0.416E-01    0.114E-01
DAV:   5    -0.191724058501E+03   -0.22260E-03   -0.91775E-04  3088   0.149E-01    0.340E-02
DAV:   6    -0.191724007362E+03    0.51138E-04   -0.11722E-04  3120   0.690E-02    0.161E-02
DAV:   7    -0.191723997082E+03    0.10280E-04   -0.60708E-05  3112   0.337E-02    0.599E-03
DAV:   8    -0.191723998762E+03   -0.16793E-05   -0.10641E-05  1960   0.165E-02
   1 F= -.19172400E+03 E0= -.19172400E+03  d E =-.282565E-19
  in kB      89.83055    89.59419    89.44381     0.00000     0.00000     0.00000
  external pressure =       89.62 kB  Pullay stress =        0.00 kB
